# A shear to the peak of the stress for S1: LiGaPdI4

Its self-consistent runs, the preliminary ones and those for corrections included. Energies and band edges depend on the cutoff and k-points, and different programs and functionals share no zero. A gap that is reported also takes in k-points off these meshes
| Program | Functional | Cutoff (eV) | Cell | Å³/atom | k-points | Energy (eV) | Band edges on its mesh (eV) | Pressure (GPa) | Largest force (eV/Å) |
| --- | --- | --- | --- | --- | --- | --- | --- | --- | --- |
| Our DFT code | r2scan+rvv10 | 500 | Li4Pd4Ga4I16 | 30.325 | 9 | −164347.26432 | 6.4394 7.2242 | −0.001 | 0.0010 |
| Our DFT code | r2scan+rvv10 | 500 | Li4Pd4Ga4I16 | 30.325 | 15 | −164347.26448 | 6.4394 7.2242 | −0.001 | 0.0010 |
| Our DFT code | r2scan+rvv10 | 500 | Li4Pd4Ga4I16 | 30.325 | 12 | −164347.26441 | 6.4394 7.2242 | −0.001 | 0.0011 |
| Our DFT code | r2scan+rvv10 | 500 | Li4Pd4Ga4I16 | 30.325 | 15 | −164347.26185 | 6.4398 7.2248 | 0.001 | 0.0016 |
| Our DFT code | r2scan+rvv10 | 500 | Li4Pd4Ga4I16 | 30.629 | 15 | −164347.25231 | 6.3061 7.0959 | −0.189 | 0.0009 |
| Our DFT code | r2scan+rvv10 | 500 | Li4Pd4Ga4I16 | 30.629 | 15 | −164347.25504 | 6.3080 7.1093 | −0.187 | 0.0007 |
| Our DFT code | r2scan+rvv10 | 500 | Li4Pd4Ga4I16 | 30.629 | 15 | −164347.25223 | 6.3061 7.0958 | −0.189 | 0.0009 |
| Our DFT code | r2scan+rvv10 | 500 | Li4Pd4Ga4I16 | 30.325 | 15 | −164347.22443 | 6.4441 7.2301 | 0.031 | 0.0017 |
| Our DFT code | r2scan+rvv10 | 500 | Li4Pd4Ga4I16 | 30.376 | 15 | −164347.22499 | 6.4226 7.2137 | −0.001 | 0.0009 |
| Our DFT code | r2scan+rvv10 | 500 | Li4Pd4Ga4I16 | 30.442 | 15 | −164347.11650 | 6.4073 7.2059 | 0.034 | 0.0004 |
| Our DFT code | r2scan+rvv10 | 500 | Li4Pd4Ga4I16 | 30.493 | 15 | −164347.11732 | 6.3850 7.1915 | 0.000 | 0.0012 |
| Our DFT code | r2scan+rvv10 | 500 | Li4Pd4Ga4I16 | 30.606 | 15 | −164346.96782 | 6.3544 7.1718 | 0.010 | 0.0009 |
| Our DFT code | r2scan+rvv10 | 500 | Li4Pd4Ga4I16 | 30.613 | 15 | −164346.96908 | 6.3480 7.1768 | 0.004 | 0.0004 |
| Our DFT code | r2scan+rvv10 | 500 | Li4Pd4Ga4I16 | 30.619 | 15 | −164346.96909 | 6.3449 7.1749 | −0.001 | 0.0007 |
| Our DFT code | r2scan+rvv10 | 500 | Li4Pd4Ga4I16 | 30.733 | 15 | −164346.82511 | 6.3016 7.1497 | 0.061 | 0.0005 |
| Our DFT code | r2scan+rvv10 | 500 | Li4Pd4Ga4I16 | 30.812 | 15 | −164346.82736 | 6.2562 7.1227 | 0.020 | 0.0010 |
| Our DFT code | r2scan+rvv10 | 500 | Li4Pd4Ga4I16 | 30.848 | 15 | −164346.82762 | 6.2376 7.1096 | −0.000 | 0.0014 |
| Our DFT code | r2scan+rvv10 | 500 | Li4Pd4Ga4I16 | 30.558 | 15 | −164347.04599 | 6.3644 7.1826 | 0.001 | 0.0015 |
| Our DFT code | r2scan+rvv10 | 500 | Li4Pd4Ga4I16 | 30.560 | 15 | −164347.04608 | 6.3636 7.1809 | −0.001 | 0.0008 |
| Our DFT code | r2scan+rvv10 | 500 | Li4Pd4Ga4I16 | 30.677 | 15 | −164346.89128 | 6.3260 7.1665 | −0.001 | 0.0010 |
| Our DFT code | r2scan+rvv10 | 500 | Li4Pd4Ga4I16 | 30.671 | 15 | −164346.89132 | 6.3268 7.1704 | 0.002 | 0.0007 |
| Our DFT code | r2scan+rvv10 | 500 | Li4Pd4Ga4I16 | 30.590 | 15 | −164347.00795 | 6.3544 7.1783 | 0.000 | 0.0013 |
| Our DFT code | r2scan+rvv10 | 500 | Li4Pd4Ga4I16 | 30.646 | 15 | −164346.92996 | 6.3359 7.1728 | −0.000 | 0.0007 |
